# Phonons of S1 in DFT: Na2Li3In2Cu3Ag2Sn4S2O12

Calculated with VASP (r²SCAN+rVV10) and phonopy.

## The displacements

| Run | Atom | Displacement (Å) | Energy above the undisplaced cell (meV) | Restoring force over displacement (eV/Å²) | Electronic steps |
| --- | --- | --- | --- | --- | --- |
| 1 | Li 1 | 0.0200 0.0000 −0.0001 | 1.38 | 6.626 | 15 |
| 2 | Li 1 | 0.0099 0.0174 −0.0001 | 1.20 | 5.202 | 17 |
| 3 | Li 1 | 0.0089 0.0049 0.0172 | 0.92 | 3.977 | 15 |
| 4 | Li 2 | 0.0200 0.0000 −0.0001 | 0.80 | 3.138 | 15 |
| 5 | Li 2 | 0.0099 0.0174 −0.0001 | 0.77 | 3.006 | 15 |
| 6 | Li 2 | 0.0089 0.0049 0.0172 | 0.39 | 1.470 | 40 |
| 7 | Li 3 | 0.0200 0.0000 −0.0001 | 0.93 | 4.940 | 15 |
| 8 | Li 3 | 0.0099 0.0174 −0.0001 | 0.98 | 5.743 | 18 |
| 9 | Li 3 | 0.0089 0.0049 0.0172 | 1.06 | 4.261 | 15 |
| 10 | Li 4 | 0.0200 0.0000 −0.0001 | 0.98 | 4.560 | 17 |
| 11 | Li 4 | 0.0099 0.0174 −0.0001 | 1.05 | 5.034 | 17 |
| 12 | Li 4 | 0.0089 0.0049 0.0172 | 0.39 | 2.238 | 15 |
| 13 | Li 5 | 0.0200 0.0000 −0.0001 | 0.86 | 3.490 | 16 |
| 14 | Li 5 | 0.0099 0.0174 −0.0001 | 0.84 | 3.591 | 15 |
| 15 | Li 5 | 0.0089 0.0049 0.0172 | 1.28 | 6.420 | 15 |
| 16 | Li 6 | 0.0200 0.0000 −0.0001 | 1.23 | 6.595 | 15 |
| 17 | Li 6 | 0.0099 0.0174 −0.0001 | 1.17 | 5.567 | 16 |
| 18 | Li 6 | 0.0089 0.0049 0.0172 | 0.51 | 3.049 | 15 |
| 19 | O 7 | 0.0200 0.0000 −0.0001 | 2.65 | 13.047 | 15 |
| 20 | O 7 | 0.0099 0.0174 −0.0001 | 2.39 | 11.901 | 18 |
| 21 | O 7 | 0.0089 0.0049 0.0172 | 1.27 | 6.029 | 15 |
| 22 | O 8 | 0.0200 0.0000 −0.0001 | 2.81 | 14.206 | 15 |
| 23 | O 8 | 0.0099 0.0174 −0.0001 | 1.92 | 10.079 | 15 |
| 24 | O 8 | 0.0089 0.0049 0.0172 | 1.54 | 7.967 | 15 |
| 25 | O 9 | 0.0200 0.0000 −0.0001 | 2.76 | 14.104 | 15 |
| 26 | O 9 | 0.0099 0.0174 −0.0001 | 3.20 | 15.729 | 15 |
| 27 | O 9 | 0.0089 0.0049 0.0172 | 3.38 | 17.360 | 15 |
| 28 | O 10 | 0.0200 0.0000 −0.0001 | 2.36 | 11.497 | 15 |
| 29 | O 10 | 0.0099 0.0174 −0.0001 | 3.27 | 16.460 | 15 |
| 30 | O 10 | 0.0089 0.0049 0.0172 | 3.60 | 17.958 | 14 |
| 31 | O 11 | 0.0200 0.0000 −0.0001 | 2.56 | 11.884 | 15 |
| 32 | O 11 | 0.0099 0.0174 −0.0001 | 3.07 | 14.010 | 15 |
| 33 | O 11 | 0.0089 0.0049 0.0172 | 2.96 | 14.050 | 15 |
| 34 | O 12 | 0.0200 0.0000 −0.0001 | 3.17 | 15.677 | 15 |
| 35 | O 12 | 0.0099 0.0174 −0.0001 | 3.54 | 17.784 | 18 |
| 36 | O 12 | 0.0089 0.0049 0.0172 | 2.93 | 14.834 | 15 |
| 37 | O 13 | 0.0200 0.0000 −0.0001 | 3.42 | 17.054 | 15 |
| 38 | O 13 | 0.0099 0.0174 −0.0001 | 2.12 | 10.191 | 15 |
| 39 | O 13 | 0.0089 0.0049 0.0172 | 1.51 | 7.408 | 15 |
| 40 | O 14 | 0.0200 0.0000 −0.0001 | 2.59 | 13.128 | 15 |
| 41 | O 14 | 0.0099 0.0174 −0.0001 | 1.51 | 7.742 | 18 |
| 42 | O 14 | 0.0089 0.0049 0.0172 | 3.33 | 17.339 | 15 |
| 43 | O 15 | 0.0200 0.0000 −0.0001 | 2.92 | 14.852 | 15 |
| 44 | O 15 | 0.0099 0.0174 −0.0001 | 2.50 | 12.663 | 15 |
| 45 | O 15 | 0.0089 0.0049 0.0172 | 2.17 | 11.154 | 14 |
| 46 | O 16 | 0.0200 0.0000 −0.0001 | 2.07 | 10.904 | 16 |
| 47 | O 16 | 0.0099 0.0174 −0.0001 | 2.85 | 14.815 | 14 |
| 48 | O 16 | 0.0089 0.0049 0.0172 | 3.02 | 15.228 | 16 |
| 49 | O 17 | 0.0200 0.0000 −0.0001 | 2.00 | 9.732 | 15 |
| 50 | O 17 | 0.0099 0.0174 −0.0001 | 2.95 | 14.550 | 15 |
| 51 | O 17 | 0.0089 0.0049 0.0172 | 2.39 | 11.769 | 15 |
| 52 | O 18 | 0.0200 0.0000 −0.0001 | 2.63 | 12.882 | 17 |
| 53 | O 18 | 0.0099 0.0174 −0.0001 | 3.30 | 16.470 | 15 |
| 54 | O 18 | 0.0089 0.0049 0.0172 | 2.74 | 13.369 | 15 |
| 55 | O 19 | 0.0200 0.0000 −0.0001 | 2.79 | 13.728 | 15 |
| 56 | O 19 | 0.0099 0.0174 −0.0001 | 2.49 | 12.421 | 15 |
| 57 | O 19 | 0.0089 0.0049 0.0172 | 1.44 | 6.663 | 15 |
| 58 | O 20 | 0.0200 0.0000 −0.0001 | 2.57 | 13.030 | 15 |
| 59 | O 20 | 0.0099 0.0174 −0.0001 | 1.77 | 9.101 | 15 |
| 60 | O 20 | 0.0089 0.0049 0.0172 | 1.36 | 7.141 | 15 |
| 61 | O 21 | 0.0200 0.0000 −0.0001 | 2.48 | 12.872 | 15 |
| 62 | O 21 | 0.0099 0.0174 −0.0001 | 2.81 | 13.616 | 18 |
| 63 | O 21 | 0.0089 0.0049 0.0172 | 2.44 | 12.265 | 15 |
| 64 | O 22 | 0.0200 0.0000 −0.0001 | 1.99 | 9.895 | 15 |
| 65 | O 22 | 0.0099 0.0174 −0.0001 | 2.51 | 12.748 | 15 |
| 66 | O 22 | 0.0089 0.0049 0.0172 | 2.97 | 14.961 | 15 |
| 67 | O 23 | 0.0200 0.0000 −0.0001 | 2.07 | 10.044 | 15 |
| 68 | O 23 | 0.0099 0.0174 −0.0001 | 2.21 | 10.716 | 16 |
| 69 | O 23 | 0.0089 0.0049 0.0172 | 2.90 | 14.309 | 15 |
| 70 | O 24 | 0.0200 0.0000 −0.0001 | 2.95 | 14.662 | 15 |
| 71 | O 24 | 0.0099 0.0174 −0.0001 | 2.84 | 14.502 | 18 |
| 72 | O 24 | 0.0089 0.0049 0.0172 | 2.69 | 13.053 | 18 |
| 73 | O 25 | 0.0200 0.0000 −0.0001 | 2.72 | 13.690 | 15 |
| 74 | O 25 | 0.0099 0.0174 −0.0001 | 1.18 | 6.044 | 15 |
| 75 | O 25 | 0.0089 0.0049 0.0172 | 2.70 | 13.506 | 15 |
| 76 | O 26 | 0.0200 0.0000 −0.0001 | 3.01 | 15.530 | 16 |
| 77 | O 26 | 0.0099 0.0174 −0.0001 | 2.20 | 11.406 | 15 |
| 78 | O 26 | 0.0089 0.0049 0.0172 | 2.03 | 10.185 | 15 |
| 79 | O 27 | 0.0200 0.0000 −0.0001 | 2.46 | 12.623 | 15 |
| 80 | O 27 | 0.0099 0.0174 −0.0001 | 2.57 | 12.382 | 16 |
| 81 | O 27 | 0.0089 0.0049 0.0172 | 2.70 | 13.479 | 16 |
| 82 | O 28 | 0.0200 0.0000 −0.0001 | 2.03 | 9.889 | 15 |
| 83 | O 28 | 0.0099 0.0174 −0.0001 | 2.93 | 14.901 | 17 |
| 84 | O 28 | 0.0089 0.0049 0.0172 | 3.23 | 15.774 | 15 |
| 85 | O 29 | 0.0200 0.0000 −0.0001 | 2.09 | 9.834 | 15 |
| 86 | O 29 | 0.0099 0.0174 −0.0001 | 2.68 | 12.956 | 15 |
| 87 | O 29 | 0.0089 0.0049 0.0172 | 2.37 | 11.419 | 14 |
| 88 | O 30 | 0.0200 0.0000 −0.0001 | 2.69 | 13.434 | 15 |
| 89 | O 30 | 0.0099 0.0174 −0.0001 | 3.21 | 16.253 | 16 |
| 90 | O 30 | 0.0089 0.0049 0.0172 | 2.35 | 11.849 | 15 |
| 91 | Na 31 | 0.0200 0.0000 −0.0001 | 0.50 | 2.410 | 15 |
| 92 | Na 31 | 0.0099 0.0174 −0.0001 | 0.40 | 1.664 | 15 |
| 93 | Na 31 | 0.0089 0.0049 0.0172 | 0.60 | 3.354 | 15 |
| 94 | Na 32 | 0.0200 0.0000 −0.0001 | 0.70 | 3.323 | 15 |
| 95 | Na 32 | 0.0099 0.0174 −0.0001 | 0.57 | 2.904 | 15 |
| 96 | Na 32 | 0.0089 0.0049 0.0172 | 1.28 | 6.434 | 15 |
| 97 | Na 33 | 0.0200 0.0000 −0.0001 | 0.43 | 1.779 | 15 |
| 98 | Na 33 | 0.0099 0.0174 −0.0001 | 0.66 | 2.788 | 18 |
| 99 | Na 33 | 0.0089 0.0049 0.0172 | 0.67 | 3.103 | 16 |
| 100 | Na 34 | 0.0200 0.0000 −0.0001 | 0.49 | 2.242 | 18 |
| 101 | Na 34 | 0.0099 0.0174 −0.0001 | 0.49 | 2.519 | 18 |
| 102 | Na 34 | 0.0089 0.0049 0.0172 | 0.53 | 2.091 | 15 |
| 103 | S 35 | 0.0200 0.0000 −0.0001 | 1.79 | 9.034 | 18 |
| 104 | S 35 | 0.0099 0.0174 −0.0001 | 0.69 | 3.657 | 18 |
| 105 | S 35 | 0.0089 0.0049 0.0172 | 2.34 | 12.124 | 15 |
| 106 | S 36 | 0.0200 0.0000 −0.0001 | 2.66 | 13.773 | 15 |
| 107 | S 36 | 0.0099 0.0174 −0.0001 | 1.88 | 9.993 | 15 |
| 108 | S 36 | 0.0089 0.0049 0.0172 | 0.96 | 5.753 | 15 |
| 109 | S 37 | 0.0200 0.0000 −0.0001 | 2.03 | 9.471 | 16 |
| 110 | S 37 | 0.0099 0.0174 −0.0001 | 2.04 | 10.318 | 15 |
| 111 | S 37 | 0.0089 0.0049 0.0172 | 2.32 | 11.493 | 15 |
| 112 | S 38 | 0.0200 0.0000 −0.0001 | 1.51 | 7.405 | 15 |
| 113 | S 38 | 0.0099 0.0174 −0.0001 | 0.84 | 4.524 | 16 |
| 114 | S 38 | 0.0089 0.0049 0.0172 | 1.26 | 6.935 | 17 |
| 115 | Cu 39 | 0.0200 0.0000 −0.0001 | 2.78 | 13.992 | 15 |
| 116 | Cu 39 | 0.0099 0.0174 −0.0001 | 0.43 | 2.230 | 15 |
| 117 | Cu 39 | 0.0089 0.0049 0.0172 | 0.76 | 3.758 | 15 |
| 118 | Cu 40 | 0.0200 0.0000 −0.0001 | 0.46 | 2.630 | 15 |
| 119 | Cu 40 | 0.0099 0.0174 −0.0001 | 0.36 | 2.293 | 15 |
| 120 | Cu 40 | 0.0089 0.0049 0.0172 | 3.81 | 19.344 | 15 |
| 121 | Cu 41 | 0.0200 0.0000 −0.0001 | 1.12 | 5.547 | 15 |
| 122 | Cu 41 | 0.0099 0.0174 −0.0001 | 0.66 | 3.263 | 40 |
| 123 | Cu 41 | 0.0089 0.0049 0.0172 | 2.10 | 10.479 | 16 |
| 124 | Cu 42 | 0.0200 0.0000 −0.0001 | 0.67 | 3.182 | 15 |
| 125 | Cu 42 | 0.0099 0.0174 −0.0001 | 0.46 | 2.312 | 15 |
| 126 | Cu 42 | 0.0089 0.0049 0.0172 | 3.09 | 15.211 | 18 |
| 127 | Cu 43 | 0.0200 0.0000 −0.0001 | 1.23 | 6.161 | 15 |
| 128 | Cu 43 | 0.0099 0.0174 −0.0001 | 0.78 | 3.762 | 16 |
| 129 | Cu 43 | 0.0089 0.0049 0.0172 | 0.88 | 4.366 | 17 |
| 130 | Cu 44 | 0.0200 0.0000 −0.0001 | 1.86 | 8.825 | 15 |
| 131 | Cu 44 | 0.0099 0.0174 −0.0001 | 3.20 | 15.757 | 18 |
| 132 | Cu 44 | 0.0089 0.0049 0.0172 | 1.25 | 6.108 | 18 |
| 133 | Ag 45 | 0.0200 0.0000 −0.0001 | 0.53 | 2.078 | 15 |
| 134 | Ag 45 | 0.0099 0.0174 −0.0001 | 1.14 | 5.313 | 15 |
| 135 | Ag 45 | 0.0089 0.0049 0.0172 | 0.90 | 4.548 | 17 |
| 136 | Ag 46 | 0.0200 0.0000 −0.0001 | 0.25 | 1.374 | 15 |
| 137 | Ag 46 | 0.0099 0.0174 −0.0001 | 1.18 | 5.911 | 15 |
| 138 | Ag 46 | 0.0089 0.0049 0.0172 | 0.74 | 3.747 | 15 |
| 139 | Ag 47 | 0.0200 0.0000 −0.0001 | 0.12 | 1.207 | 15 |
| 140 | Ag 47 | 0.0099 0.0174 −0.0001 | 0.59 | 2.554 | 15 |
| 141 | Ag 47 | 0.0089 0.0049 0.0172 | 0.57 | 3.114 | 15 |
| 142 | Ag 48 | 0.0200 0.0000 −0.0001 | 1.11 | 5.635 | 14 |
| 143 | Ag 48 | 0.0099 0.0174 −0.0001 | 0.35 | 1.569 | 15 |
| 144 | Ag 48 | 0.0089 0.0049 0.0172 | 0.52 | 2.706 | 15 |
| 145 | In 49 | 0.0200 0.0000 −0.0001 | 1.01 | 5.125 | 15 |
| 146 | In 49 | 0.0099 0.0174 −0.0001 | 1.06 | 5.406 | 15 |
| 147 | In 49 | 0.0089 0.0049 0.0172 | 3.03 | 14.958 | 15 |
| 148 | In 50 | 0.0200 0.0000 −0.0001 | 1.85 | 9.289 | 15 |
| 149 | In 50 | 0.0099 0.0174 −0.0001 | 1.92 | 9.471 | 15 |
| 150 | In 50 | 0.0089 0.0049 0.0172 | 2.57 | 12.957 | 15 |
| 151 | In 51 | 0.0200 0.0000 −0.0001 | 1.51 | 7.609 | 15 |
| 152 | In 51 | 0.0099 0.0174 −0.0001 | 1.80 | 8.910 | 15 |
| 153 | In 51 | 0.0089 0.0049 0.0172 | 2.61 | 12.944 | 15 |
| 154 | In 52 | 0.0200 0.0000 −0.0001 | 0.60 | 3.424 | 15 |
| 155 | In 52 | 0.0099 0.0174 −0.0001 | 0.88 | 5.218 | 17 |
| 156 | In 52 | 0.0089 0.0049 0.0172 | 2.60 | 13.298 | 15 |
| 157 | Sn 53 | 0.0200 0.0000 −0.0001 | 5.99 | 29.846 | 16 |
| 158 | Sn 53 | 0.0099 0.0174 −0.0001 | 6.43 | 31.885 | 15 |
| 159 | Sn 53 | 0.0089 0.0049 0.0172 | 4.95 | 24.725 | 15 |
| 160 | Sn 54 | 0.0200 0.0000 −0.0001 | 5.87 | 29.480 | 15 |
| 161 | Sn 54 | 0.0099 0.0174 −0.0001 | 6.17 | 30.955 | 15 |
| 162 | Sn 54 | 0.0089 0.0049 0.0172 | 4.83 | 24.379 | 15 |
| 163 | Sn 55 | 0.0200 0.0000 −0.0001 | 6.43 | 32.202 | 17 |
| 164 | Sn 55 | 0.0099 0.0174 −0.0001 | 6.35 | 31.822 | 15 |
| 165 | Sn 55 | 0.0089 0.0049 0.0172 | 4.87 | 24.400 | 16 |
| 166 | Sn 56 | 0.0200 0.0000 −0.0001 | 5.59 | 28.179 | 15 |
| 167 | Sn 56 | 0.0099 0.0174 −0.0001 | 6.15 | 30.600 | 15 |
| 168 | Sn 56 | 0.0089 0.0049 0.0172 | 5.05 | 25.197 | 15 |
| 169 | Sn 57 | 0.0200 0.0000 −0.0001 | 5.60 | 27.877 | 16 |
| 170 | Sn 57 | 0.0099 0.0174 −0.0001 | 5.78 | 29.027 | 15 |
| 171 | Sn 57 | 0.0089 0.0049 0.0172 | 4.57 | 23.146 | 15 |
| 172 | Sn 58 | 0.0200 0.0000 −0.0001 | 6.14 | 30.704 | 15 |
| 173 | Sn 58 | 0.0099 0.0174 −0.0001 | 6.31 | 31.742 | 15 |
| 174 | Sn 58 | 0.0089 0.0049 0.0172 | 5.10 | 25.473 | 17 |
| 175 | Sn 59 | 0.0200 0.0000 −0.0001 | 6.22 | 31.021 | 17 |
| 176 | Sn 59 | 0.0099 0.0174 −0.0001 | 5.80 | 28.735 | 15 |
| 177 | Sn 59 | 0.0089 0.0049 0.0172 | 4.57 | 22.676 | 18 |
| 178 | Sn 60 | 0.0200 0.0000 −0.0001 | 6.24 | 31.471 | 16 |
| 179 | Sn 60 | 0.0099 0.0174 −0.0001 | 5.73 | 28.367 | 16 |
| 180 | Sn 60 | 0.0089 0.0049 0.0172 | 4.19 | 20.878 | 15 |
| 181 | Li 1 | −0.0200 −0.0000 0.0001 | 1.00 | 4.572 | 15 |
| 182 | Li 1 | −0.0099 −0.0174 0.0001 | 1.06 | 5.425 | 15 |
| 183 | Li 1 | −0.0089 −0.0049 −0.0172 | 0.36 | 1.721 | 15 |
| 184 | Li 2 | −0.0200 −0.0000 0.0001 | 1.22 | 6.367 | 15 |
| 185 | Li 2 | −0.0099 −0.0174 0.0001 | 0.92 | 5.334 | 15 |
| 186 | Li 2 | −0.0089 −0.0049 −0.0172 | 0.49 | 2.477 | 40 |
| 187 | Li 3 | −0.0200 −0.0000 0.0001 | 1.16 | 4.386 | 15 |
| 188 | Li 3 | −0.0099 −0.0174 0.0001 | 1.02 | 3.921 | 15 |
| 189 | Li 3 | −0.0089 −0.0049 −0.0172 | 0.88 | 3.248 | 15 |
| 190 | Li 4 | −0.0200 −0.0000 0.0001 | 1.09 | 5.192 | 16 |
| 191 | Li 4 | −0.0099 −0.0174 0.0001 | 1.09 | 4.979 | 15 |
| 192 | Li 4 | −0.0089 −0.0049 −0.0172 | 0.67 | 2.502 | 14 |
| 193 | Li 5 | −0.0200 −0.0000 0.0001 | 0.76 | 4.108 | 15 |
| 194 | Li 5 | −0.0099 −0.0174 0.0001 | 0.84 | 4.562 | 15 |
| 195 | Li 5 | −0.0089 −0.0049 −0.0172 | 1.22 | 5.253 | 15 |
| 196 | Li 6 | −0.0200 −0.0000 0.0001 | 1.32 | 5.576 | 15 |
| 197 | Li 6 | −0.0099 −0.0174 0.0001 | 1.17 | 4.876 | 15 |
| 198 | Li 6 | −0.0089 −0.0049 −0.0172 | 0.46 | 1.568 | 17 |
| 199 | O 7 | −0.0200 −0.0000 0.0001 | 2.67 | 13.611 | 15 |
| 200 | O 7 | −0.0099 −0.0174 0.0001 | 2.30 | 11.534 | 15 |
| 201 | O 7 | −0.0089 −0.0049 −0.0172 | 1.11 | 5.893 | 15 |
| 202 | O 8 | −0.0200 −0.0000 0.0001 | 2.73 | 13.541 | 15 |
| 203 | O 8 | −0.0099 −0.0174 0.0001 | 2.17 | 10.353 | 15 |
| 204 | O 8 | −0.0089 −0.0049 −0.0172 | 1.65 | 8.028 | 15 |
| 205 | O 9 | −0.0200 −0.0000 0.0001 | 2.78 | 13.623 | 15 |
| 206 | O 9 | −0.0099 −0.0174 0.0001 | 3.24 | 16.532 | 15 |
| 207 | O 9 | −0.0089 −0.0049 −0.0172 | 3.58 | 17.421 | 16 |
| 208 | O 10 | −0.0200 −0.0000 0.0001 | 2.32 | 11.917 | 15 |
| 209 | O 10 | −0.0099 −0.0174 0.0001 | 3.16 | 15.691 | 16 |
| 210 | O 10 | −0.0089 −0.0049 −0.0172 | 3.54 | 17.711 | 14 |
| 211 | O 11 | −0.0200 −0.0000 0.0001 | 2.10 | 11.523 | 15 |
| 212 | O 11 | −0.0099 −0.0174 0.0001 | 2.64 | 14.563 | 18 |
| 213 | O 11 | −0.0089 −0.0049 −0.0172 | 2.79 | 14.750 | 15 |
| 214 | O 12 | −0.0200 −0.0000 0.0001 | 3.25 | 16.436 | 15 |
| 215 | O 12 | −0.0099 −0.0174 0.0001 | 3.39 | 16.892 | 15 |
| 216 | O 12 | −0.0089 −0.0049 −0.0172 | 2.83 | 13.905 | 15 |
| 217 | O 13 | −0.0200 −0.0000 0.0001 | 3.61 | 18.151 | 15 |
| 218 | O 13 | −0.0099 −0.0174 0.0001 | 1.87 | 9.813 | 16 |
| 219 | O 13 | −0.0089 −0.0049 −0.0172 | 1.42 | 7.260 | 15 |
| 220 | O 14 | −0.0200 −0.0000 0.0001 | 2.53 | 12.487 | 15 |
| 221 | O 14 | −0.0099 −0.0174 0.0001 | 1.62 | 7.926 | 15 |
| 222 | O 14 | −0.0089 −0.0049 −0.0172 | 3.46 | 16.570 | 15 |
| 223 | O 15 | −0.0200 −0.0000 0.0001 | 2.92 | 14.447 | 15 |
| 224 | O 15 | −0.0099 −0.0174 0.0001 | 2.63 | 13.078 | 17 |
| 225 | O 15 | −0.0089 −0.0049 −0.0172 | 2.40 | 11.671 | 16 |
| 226 | O 16 | −0.0200 −0.0000 0.0001 | 2.36 | 11.305 | 15 |
| 227 | O 16 | −0.0099 −0.0174 0.0001 | 2.99 | 14.414 | 15 |
| 228 | O 16 | −0.0089 −0.0049 −0.0172 | 2.93 | 14.509 | 15 |
| 229 | O 17 | −0.0200 −0.0000 0.0001 | 1.85 | 9.538 | 15 |
| 230 | O 17 | −0.0099 −0.0174 0.0001 | 2.97 | 15.044 | 15 |
| 231 | O 17 | −0.0089 −0.0049 −0.0172 | 2.49 | 12.527 | 15 |
| 232 | O 18 | −0.0200 −0.0000 0.0001 | 2.61 | 13.265 | 16 |
| 233 | O 18 | −0.0099 −0.0174 0.0001 | 3.07 | 15.406 | 15 |
| 234 | O 18 | −0.0089 −0.0049 −0.0172 | 2.52 | 12.916 | 15 |
| 235 | O 19 | −0.0200 −0.0000 0.0001 | 2.83 | 14.335 | 17 |
| 236 | O 19 | −0.0099 −0.0174 0.0001 | 2.42 | 12.069 | 19 |
| 237 | O 19 | −0.0089 −0.0049 −0.0172 | 1.24 | 6.711 | 17 |
| 238 | O 20 | −0.0200 −0.0000 0.0001 | 2.51 | 12.437 | 15 |
| 239 | O 20 | −0.0099 −0.0174 0.0001 | 1.90 | 9.255 | 16 |
| 240 | O 20 | −0.0089 −0.0049 −0.0172 | 1.56 | 7.394 | 15 |
| 241 | O 21 | −0.0200 −0.0000 0.0001 | 2.60 | 12.519 | 16 |
| 242 | O 21 | −0.0099 −0.0174 0.0001 | 2.78 | 14.333 | 16 |
| 243 | O 21 | −0.0089 −0.0049 −0.0172 | 2.54 | 12.666 | 15 |
| 244 | O 22 | −0.0200 −0.0000 0.0001 | 2.01 | 10.114 | 15 |
| 245 | O 22 | −0.0099 −0.0174 0.0001 | 2.50 | 12.268 | 15 |
| 246 | O 22 | −0.0089 −0.0049 −0.0172 | 2.95 | 14.668 | 15 |
| 247 | O 23 | −0.0200 −0.0000 0.0001 | 1.89 | 9.769 | 16 |
| 248 | O 23 | −0.0099 −0.0174 0.0001 | 2.17 | 11.150 | 16 |
| 249 | O 23 | −0.0089 −0.0049 −0.0172 | 2.92 | 14.687 | 15 |
| 250 | O 24 | −0.0200 −0.0000 0.0001 | 3.04 | 15.293 | 17 |
| 251 | O 24 | −0.0099 −0.0174 0.0001 | 2.84 | 13.923 | 15 |
| 252 | O 24 | −0.0089 −0.0049 −0.0172 | 2.41 | 12.429 | 15 |
| 253 | O 25 | −0.0200 −0.0000 0.0001 | 2.92 | 14.580 | 14 |
| 254 | O 25 | −0.0099 −0.0174 0.0001 | 1.23 | 5.994 | 14 |
| 255 | O 25 | −0.0089 −0.0049 −0.0172 | 2.76 | 13.820 | 15 |
| 256 | O 26 | −0.0200 −0.0000 0.0001 | 3.07 | 15.002 | 15 |
| 257 | O 26 | −0.0099 −0.0174 0.0001 | 2.38 | 11.641 | 15 |
| 258 | O 26 | −0.0089 −0.0049 −0.0172 | 2.00 | 10.103 | 15 |
| 259 | O 27 | −0.0200 −0.0000 0.0001 | 2.49 | 12.125 | 15 |
| 260 | O 27 | −0.0099 −0.0174 0.0001 | 2.50 | 12.987 | 15 |
| 261 | O 27 | −0.0089 −0.0049 −0.0172 | 2.79 | 13.994 | 15 |
| 262 | O 28 | −0.0200 −0.0000 0.0001 | 1.96 | 9.948 | 15 |
| 263 | O 28 | −0.0099 −0.0174 0.0001 | 2.94 | 14.384 | 15 |
| 264 | O 28 | −0.0089 −0.0049 −0.0172 | 2.93 | 15.063 | 15 |
| 265 | O 29 | −0.0200 −0.0000 0.0001 | 1.78 | 9.532 | 15 |
| 266 | O 29 | −0.0099 −0.0174 0.0001 | 2.57 | 13.355 | 18 |
| 267 | O 29 | −0.0089 −0.0049 −0.0172 | 2.32 | 12.027 | 17 |
| 268 | O 30 | −0.0200 −0.0000 0.0001 | 2.80 | 14.013 | 16 |
| 269 | O 30 | −0.0099 −0.0174 0.0001 | 3.09 | 15.266 | 15 |
| 270 | O 30 | −0.0089 −0.0049 −0.0172 | 2.30 | 11.380 | 15 |
| 271 | Na 31 | −0.0200 −0.0000 0.0001 | 0.43 | 2.299 | 15 |
| 272 | Na 31 | −0.0099 −0.0174 0.0001 | 0.38 | 1.785 | 18 |
| 273 | Na 31 | −0.0089 −0.0049 −0.0172 | 0.71 | 2.963 | 16 |
| 274 | Na 32 | −0.0200 −0.0000 0.0001 | 0.48 | 1.997 | 15 |
| 275 | Na 32 | −0.0099 −0.0174 0.0001 | 0.37 | 1.606 | 15 |
| 276 | Na 32 | −0.0089 −0.0049 −0.0172 | 1.18 | 4.953 | 15 |
| 277 | Na 33 | −0.0200 −0.0000 0.0001 | 0.46 | 2.448 | 15 |
| 278 | Na 33 | −0.0099 −0.0174 0.0001 | 0.66 | 3.168 | 15 |
| 279 | Na 33 | −0.0089 −0.0049 −0.0172 | 0.55 | 2.495 | 17 |
| 280 | Na 34 | −0.0200 −0.0000 0.0001 | 0.51 | 2.774 | 18 |
| 281 | Na 34 | −0.0099 −0.0174 0.0001 | 0.47 | 2.153 | 15 |
| 282 | Na 34 | −0.0089 −0.0049 −0.0172 | 0.41 | 2.841 | 15 |
| 283 | S 35 | −0.0200 −0.0000 0.0001 | 1.97 | 9.769 | 15 |
| 284 | S 35 | −0.0099 −0.0174 0.0001 | 0.77 | 3.616 | 15 |
| 285 | S 35 | −0.0089 −0.0049 −0.0172 | 2.65 | 12.827 | 18 |
| 286 | S 36 | −0.0200 −0.0000 0.0001 | 2.78 | 13.467 | 16 |
| 287 | S 36 | −0.0099 −0.0174 0.0001 | 2.25 | 10.684 | 16 |
| 288 | S 36 | −0.0089 −0.0049 −0.0172 | 1.39 | 5.971 | 15 |
| 289 | S 37 | −0.0200 −0.0000 0.0001 | 1.69 | 9.056 | 15 |
| 290 | S 37 | −0.0099 −0.0174 0.0001 | 1.93 | 9.541 | 16 |
| 291 | S 37 | −0.0089 −0.0049 −0.0172 | 2.15 | 10.955 | 15 |
| 292 | S 38 | −0.0200 −0.0000 0.0001 | 1.45 | 7.427 | 15 |
| 293 | S 38 | −0.0099 −0.0174 0.0001 | 0.99 | 4.597 | 14 |
| 294 | S 38 | −0.0089 −0.0049 −0.0172 | 1.53 | 7.015 | 16 |
| 295 | Cu 39 | −0.0200 −0.0000 0.0001 | 2.77 | 13.802 | 15 |
| 296 | Cu 39 | −0.0099 −0.0174 0.0001 | 0.47 | 2.234 | 15 |
| 297 | Cu 39 | −0.0089 −0.0049 −0.0172 | 0.72 | 3.648 | 15 |
| 298 | Cu 40 | −0.0200 −0.0000 0.0001 | 0.59 | 2.603 | 15 |
| 299 | Cu 40 | −0.0099 −0.0174 0.0001 | 0.55 | 2.251 | 15 |
| 300 | Cu 40 | −0.0089 −0.0049 −0.0172 | 3.97 | 19.582 | 18 |
| 301 | Cu 41 | −0.0200 −0.0000 0.0001 | 1.10 | 5.591 | 15 |
| 302 | Cu 41 | −0.0099 −0.0174 0.0001 | 0.66 | 3.334 | 40 |
| 303 | Cu 41 | −0.0089 −0.0049 −0.0172 | 2.12 | 10.590 | 19 |
| 304 | Cu 42 | −0.0200 −0.0000 0.0001 | 0.63 | 3.279 | 18 |
| 305 | Cu 42 | −0.0099 −0.0174 0.0001 | 0.49 | 2.392 | 15 |
| 306 | Cu 42 | −0.0089 −0.0049 −0.0172 | 2.98 | 15.104 | 15 |
| 307 | Cu 43 | −0.0200 −0.0000 0.0001 | 1.25 | 6.234 | 18 |
| 308 | Cu 43 | −0.0099 −0.0174 0.0001 | 0.75 | 3.802 | 15 |
| 309 | Cu 43 | −0.0089 −0.0049 −0.0172 | 0.89 | 4.406 | 15 |
| 310 | Cu 44 | −0.0200 −0.0000 0.0001 | 1.67 | 8.811 | 15 |
| 311 | Cu 44 | −0.0099 −0.0174 0.0001 | 3.11 | 15.810 | 15 |
| 312 | Cu 44 | −0.0089 −0.0049 −0.0172 | 1.22 | 6.213 | 15 |
| 313 | Ag 45 | −0.0200 −0.0000 0.0001 | 0.28 | 1.975 | 15 |
| 314 | Ag 45 | −0.0099 −0.0174 0.0001 | 1.08 | 5.857 | 15 |
| 315 | Ag 45 | −0.0089 −0.0049 −0.0172 | 0.96 | 4.733 | 15 |
| 316 | Ag 46 | −0.0200 −0.0000 0.0001 | 0.29 | 1.342 | 15 |
| 317 | Ag 46 | −0.0099 −0.0174 0.0001 | 1.09 | 5.565 | 15 |
| 318 | Ag 46 | −0.0089 −0.0049 −0.0172 | 0.70 | 3.519 | 15 |
| 319 | Ag 47 | −0.0200 −0.0000 0.0001 | 0.35 | 1.150 | 15 |
| 320 | Ag 47 | −0.0099 −0.0174 0.0001 | 0.41 | 2.446 | 15 |
| 321 | Ag 47 | −0.0089 −0.0049 −0.0172 | 0.76 | 3.513 | 18 |
| 322 | Ag 48 | −0.0200 −0.0000 0.0001 | 1.17 | 5.683 | 15 |
| 323 | Ag 48 | −0.0099 −0.0174 0.0001 | 0.33 | 1.746 | 16 |
| 324 | Ag 48 | −0.0089 −0.0049 −0.0172 | 0.60 | 2.780 | 15 |
| 325 | In 49 | −0.0200 −0.0000 0.0001 | 1.06 | 5.201 | 15 |
| 326 | In 49 | −0.0099 −0.0174 0.0001 | 1.06 | 5.183 | 15 |
| 327 | In 49 | −0.0089 −0.0049 −0.0172 | 3.07 | 15.602 | 15 |
| 328 | In 50 | −0.0200 −0.0000 0.0001 | 1.78 | 8.893 | 15 |
| 329 | In 50 | −0.0099 −0.0174 0.0001 | 1.96 | 9.911 | 15 |
| 330 | In 50 | −0.0089 −0.0049 −0.0172 | 2.51 | 12.519 | 15 |
| 331 | In 51 | −0.0200 −0.0000 0.0001 | 1.48 | 7.314 | 15 |
| 332 | In 51 | −0.0099 −0.0174 0.0001 | 1.84 | 9.242 | 15 |
| 333 | In 51 | −0.0089 −0.0049 −0.0172 | 2.49 | 12.462 | 15 |
| 334 | In 52 | −0.0200 −0.0000 0.0001 | 0.80 | 3.623 | 15 |
| 335 | In 52 | −0.0099 −0.0174 0.0001 | 1.19 | 5.081 | 18 |
| 336 | In 52 | −0.0089 −0.0049 −0.0172 | 2.81 | 13.853 | 15 |
| 337 | Sn 53 | −0.0200 −0.0000 0.0001 | 5.96 | 29.913 | 15 |
| 338 | Sn 53 | −0.0099 −0.0174 0.0001 | 6.29 | 31.770 | 15 |
| 339 | Sn 53 | −0.0089 −0.0049 −0.0172 | 4.94 | 24.729 | 15 |
| 340 | Sn 54 | −0.0200 −0.0000 0.0001 | 5.91 | 29.496 | 18 |
| 341 | Sn 54 | −0.0099 −0.0174 0.0001 | 6.22 | 31.034 | 15 |
| 342 | Sn 54 | −0.0089 −0.0049 −0.0172 | 4.93 | 24.488 | 15 |
| 343 | Sn 55 | −0.0200 −0.0000 0.0001 | 6.44 | 32.099 | 18 |
| 344 | Sn 55 | −0.0099 −0.0174 0.0001 | 6.36 | 31.798 | 15 |
| 345 | Sn 55 | −0.0089 −0.0049 −0.0172 | 4.91 | 24.530 | 14 |
| 346 | Sn 56 | −0.0200 −0.0000 0.0001 | 5.54 | 27.518 | 15 |
| 347 | Sn 56 | −0.0099 −0.0174 0.0001 | 6.22 | 31.277 | 15 |
| 348 | Sn 56 | −0.0089 −0.0049 −0.0172 | 4.94 | 24.796 | 16 |
| 349 | Sn 57 | −0.0200 −0.0000 0.0001 | 5.62 | 28.155 | 17 |
| 350 | Sn 57 | −0.0099 −0.0174 0.0001 | 5.78 | 28.797 | 15 |
| 351 | Sn 57 | −0.0089 −0.0049 −0.0172 | 4.71 | 23.218 | 15 |
| 352 | Sn 58 | −0.0200 −0.0000 0.0001 | 6.14 | 30.610 | 15 |
| 353 | Sn 58 | −0.0099 −0.0174 0.0001 | 6.49 | 32.186 | 18 |
| 354 | Sn 58 | −0.0089 −0.0049 −0.0172 | 5.17 | 25.820 | 14 |
| 355 | Sn 59 | −0.0200 −0.0000 0.0001 | 6.16 | 30.855 | 15 |
| 356 | Sn 59 | −0.0099 −0.0174 0.0001 | 5.67 | 28.610 | 15 |
| 357 | Sn 59 | −0.0089 −0.0049 −0.0172 | 4.54 | 22.914 | 15 |
| 358 | Sn 60 | −0.0200 −0.0000 0.0001 | 6.19 | 30.694 | 15 |
| 359 | Sn 60 | −0.0099 −0.0174 0.0001 | 5.79 | 29.217 | 15 |
| 360 | Sn 60 | −0.0089 −0.0049 −0.0172 | 4.08 | 20.480 | 15 |

## The run that the report quotes

```
DAV:  11    -0.713345795315E+03    0.97065E-06   -0.55210E-04  7792   0.146E-01    0.492E-02
DAV:  12    -0.713345797061E+03   -0.17461E-05   -0.19106E-04  7320   0.934E-02    0.228E-02
DAV:  13    -0.713345798643E+03   -0.15826E-05   -0.67223E-05  6320   0.447E-02    0.157E-02
DAV:  14    -0.713345796576E+03    0.20679E-05   -0.23776E-05  5736   0.290E-02    0.934E-03
DAV:  15    -0.713345793840E+03    0.27354E-05   -0.50465E-06  4432   0.234E-02    0.600E-03
DAV:  16    -0.713345791719E+03    0.21208E-05   -0.20382E-06  3904   0.183E-02    0.326E-03
DAV:  17    -0.713345790686E+03    0.10332E-05   -0.12657E-06  3768   0.190E-02
   1 F= -.71334579E+03 E0= -.71334579E+03  d E =-.716628E-21
```

```
  FREE ENERGIE OF THE ION-ELECTRON SYSTEM (eV)
  ---------------------------------------------------
  free  energy   TOTEN  =      -713.34579069 eV

  energy  without entropy=     -713.34579069  energy(sigma->0) =     -713.34579069
 POSITION                                       TOTAL-FORCE (eV/Angst)
 -----------------------------------------------------------------------------------
     12.15974      7.35501      8.21428         0.014440     -0.019619     -0.005979
     12.60623      4.61208      0.35687         0.023102      0.016951      0.010422
      9.86639      9.30137      0.72118         0.005781      0.008329     -0.003565
      7.24114      4.63681      1.71982         0.013243     -0.012386      0.011848
      9.26498      7.50191      2.60334        -0.000261      0.000708      0.013351
     15.17042      9.21760      1.41046         0.000605      0.001239      0.000034
     13.91710     10.35202      8.73408        -0.020064     -0.005655      0.000979
     10.77013      1.69631      1.24853        -0.001189     -0.004341      0.001078
      2.91412      2.95172      1.20476         0.002994     -0.007441      0.007875
      6.04914      2.58742      8.79526         0.002127     -0.017400      0.005133
     13.25509      9.27035      1.44110        -0.004060      0.007372     -0.002037
     11.22962      8.86054      8.80799         0.161733     -0.002120     -0.101547
     11.34019      5.60823      8.57971         0.007133      0.006513      0.003056
     13.43692      6.21011      1.39755         0.118436      0.000463     -0.046015
     10.77455      7.64590      1.43918        -0.019461      0.003841      0.001998
     14.06681      7.41501      8.50865        -0.009941      0.004014      0.000034
     10.74073      4.43772      1.17891        -0.005426     -0.003716     -0.001861
     13.79791      4.21467      8.55965         0.001086      0.002508     -0.001852
     19.19586     10.28542      8.74499         0.056885     -0.016055      0.006130
      5.46317      1.67898      1.43101        -0.004372      0.009532     -0.000032
      8.34922      3.03133      1.32412        -0.000533      0.003872      0.002395
     11.30226      2.73048      8.77935        -0.007678      0.007962     -0.002947
      8.00483      9.20419      1.45574        -0.004702     -0.008479     -0.003758
     16.56065      8.97582      8.69204        -0.019282      0.001443     -0.008672
     16.62307      5.54099      8.44391         0.001030     -0.003986      0.000103
      8.28370      6.27548      1.48555        -0.024949     -0.002839     -0.008829
      5.51567      7.53600      1.50801         0.062173      0.040286      0.021634
      8.67674      7.36732      8.70454         0.063870      0.034409      0.042950
      5.29305      4.40240      1.43082         0.054468     -0.015488      0.018374
      8.62174      4.09063      8.70111        -0.001484     -0.009543      0.000980
     12.17789      4.37861      6.83137        -0.002039     -0.003269     -0.002189
      7.78393      8.67669      7.22375         0.004982      0.001708      0.014653
     15.15842      8.34404      6.77519        -0.001166      0.000642     -0.004719
     11.60991      9.26264      3.02934        -0.000579      0.002989     -0.002652
     13.65840      6.39031      5.33380         0.004005      0.000280      0.005979
      9.76723      8.11902      4.94971         0.001267      0.004242      0.000889
      6.73203      5.09966      4.60214        -0.006699      0.004277     -0.003923
     16.97251      9.56709      5.02451        -0.001361      0.006388     -0.001254
     11.63884      7.07488      5.08125         0.000002     -0.000940     -0.001669
     13.56148      6.29384      3.23761         0.002296      0.003916     -0.028472
      7.26128      9.41667      3.16291         0.000921      0.000991      0.001910
      6.35751      5.29977      6.67515        -0.001357      0.000876     -0.002326
     10.44660      2.07771      5.13010        -0.000334     -0.002168     -0.000822
      8.19376      6.64536      4.92711        -0.003660      0.000148     -0.001267
      4.27464      4.06705      5.36042        -0.005834      0.000911      0.004228
      3.59253      1.44366      5.06921         0.000819     -0.002772     -0.000977
      5.58692      7.31930      3.80756         0.004144     -0.008206      0.017399
      8.87069      3.97757      5.15791         0.001439     -0.001282      0.001267
      4.31866      3.01020      2.85762        -0.010076     -0.004779      0.004594
      4.25255      2.49589      7.63481        -0.021560     -0.006149      0.002012
      9.51404      2.53832      7.50435         0.005159      0.003207     -0.003756
     10.14318      3.14371      2.79202         0.004916      0.009308      0.003126
      1.91668      1.45639      0.26135         0.006314      0.011466     -0.000309
     12.50474      7.72782      0.29054         0.080350     -0.065596      0.016150
      4.61642      6.07621      0.37976        -0.644329     -0.057009      0.034017
     14.81251      5.76732      9.36578         0.003088     -0.002895     -0.002422
      7.25258      1.56139      0.38498         0.005385     -0.012039      0.003790
      7.21052      7.59356      0.30174         0.111060      0.095957      0.009642
      9.92624      6.11462      0.27431         0.031752     -0.001457     -0.003182
      9.54698      5.75649      9.45148        -0.034611      0.000878     -0.020995
 -----------------------------------------------------------------------------------
    total drift:                               -0.001678      0.006839      0.049113
```

## Frequencies at the wave vectors that the supercell holds, in THz

Further known sources of error: the PAW files or their frozen cores.
